# Charges and bonding: Al2ZnW3O13, polymorph F1

Calculated with VASP (r²SCAN+rVV10, r²SCAN and HSE06).

The nominal charges in Al2ZnW3O13 are Al +3, Zn +2, W +6 and O -2.

Charges and bonding of Al2ZnW3O13 in polymorph F1
Structure: F1-1 (P1), 19 atoms, standing for 100% of the weight at 300 K
That share includes any other orderings that were assigned to it
Method: Bader basins of the density in r²SCAN with rVV10, by critic2

Bader charges (e) and basin volumes (Å³), as each element's mean (± is the change with lighter settings and to HSE06, and at least 0.01)
Al: +2.51 ± 0.01, nominal charge +3, volume 3.6, sites from +2.50 to +2.53
Zn: +1.39 ± 0.01, nominal charge +2, volume 10.0
W: +3.06 ± 0.06, nominal charge +6, volume 9.1
O: -1.20 ± 0.01, nominal charge -2, volume 13.4, sites from -1.54 to -1.02
Nominal charges are assumed with the formula, for every polymorph alike, and need not be this structure's oxidation states

Hirshfeld charges (e), as each element's mean
Al +0.38, Zn +0.49, W +0.73, O -0.26

Least density on the line between neighbours (e/Å³), as a mean, with their mean distance and the ELF there
W–O: 1.11 at 1.93 Å, ELF 0.31
Zn–O: 0.64 at 1.93 Å, ELF 0.21
Al–O: 0.57 at 1.82 Å, ELF 0.73
Only the outer shell of Al counts in this ELF, which raises it beside that element even where a bond is ionic. A high value there doesn't show covalent bonding.

Range of the smooth density's electrostatic energy at the nuclei, among each element's sites (eV; not core levels: no exchange, correlation or one-centre terms)
Al 0.35, Zn 0.00, W 0.33, O 1.39

Wall time and hardware
Rough PBE steps, only to start the orbitals (for the charges), in VASP at 600 eV, 19 atoms of F1-1 (P1), 38 k-points, 87 bands: 91 s on 16 CPU cores (AMD EPYC)
r²SCAN+rVV10, self-consistent (for the charges), in VASP at 600 eV, 19 atoms of F1-1 (P1), 38 k-points, 87 bands: 173 s on 16 CPU cores (AMD EPYC)
r²SCAN+rVV10, ELF of converged orbitals (for the charges), in VASP at 600 eV, 19 atoms of F1-1 (P1), 38 k-points, 88 bands: 6 s on 16 CPU cores (AMD EPYC)
Rough PBE steps, only to start the orbitals (for the charges' error bars), in VASP at 500 eV, 19 atoms of F1-1 (P1), 4 k-points, 87 bands: 20 s on 16 CPU cores (AMD EPYC)
r²SCAN, self-consistent (for the charges' error bars), in VASP at 500 eV, 19 atoms of F1-1 (P1), 4 k-points, 87 bands: 32 s on 16 CPU cores (AMD EPYC)
HSE06, self-consistent from converged r²SCAN orbitals (for the charges' error bars), in VASP at 500 eV, 19 atoms of F1-1 (P1), 4 k-points, 84 bands: 132 s on 16 CPU cores (AMD EPYC)
Bader basins in critic2, 19 atoms of F1-1 (P1), grid 90×90×160: 3.7 s with 16 CPU threads (AMD EPYC)
Hirshfeld charges in critic2, 19 atoms of F1-1 (P1), grid 90×90×160: 8.4 s with 16 CPU threads (AMD EPYC)
